# A comparison of methods: Na4Li4In5Cu5P6 (part 1 of 2)

The nominal charges in Na4Li4In5Cu5P6 are Na +1, Li +1, In +1, Cu +1 and P -3.

VASP's OUTCAR for polymorph F1, relaxed in r2SCAN+D3(BJ)
  FREE ENERGIE OF THE ION-ELECTRON SYSTEM (eV)
  ---------------------------------------------------
  free  energy   TOTEN  =      -530.38515229 eV
  energy  without entropy=     -530.37251581  energy(sigma->0) =     -530.37883405
 Edisp (eV)   -8.08391
  in kB      -3.52986    -3.99595    -3.39664     0.00000     0.00000    -0.08639
  external pressure =       -3.64 kB  Pullay stress =        0.00 kB
 VOLUME and BASIS-vectors are now :
 -----------------------------------------------------------------------------
  energy-cutoff  :      600.00
  volume of cell :      854.83
      direct lattice vectors                 reciprocal lattice vectors
    -0.000000000 -4.009091312 -0.000000000    -0.000000000 -0.249433082  0.000000000
   -14.084393672  0.000000000 -0.032933921    -0.070995577  0.000000000 -0.002135770
     0.455393557 -0.000000000-15.137834488     0.000154458  0.000000000 -0.066055000
  length of vectors
     4.009091312 14.084432177 15.144682773     0.249433082  0.071027695  0.066055181

VASP's OUTCAR for polymorph F1, relaxed in r2SCAN+D4
  FREE ENERGIE OF THE ION-ELECTRON SYSTEM (eV)
  ---------------------------------------------------
  free  energy   TOTEN  =      -526.52551488 eV
  energy  without entropy=     -526.51143119  energy(sigma->0) =     -526.51847304
  Edisp (eV):   -4.18213
  in kB      -3.36501     1.19344    -3.66371     0.00000     0.00000     1.12874
  external pressure =       -1.95 kB  Pullay stress =        0.00 kB
 VOLUME and BASIS-vectors are now :
 -----------------------------------------------------------------------------
  energy-cutoff  :      600.00
  volume of cell :      866.21
      direct lattice vectors                 reciprocal lattice vectors
     0.000000000 -4.006107731  0.000000000    -0.000000000 -0.249618849  0.000000000
   -14.193912680  0.000000000 -0.016842443    -0.070449909 -0.000000000 -0.002383750
     0.515417821 -0.000000000-15.232782050     0.000077894  0.000000000 -0.065645254
  length of vectors
     4.006107731 14.193922672 15.241499419     0.249618849  0.070490226  0.065645301

VASP's OUTCAR for polymorph F1, relaxed in r2SCAN+rVV10
  FREE ENERGIE OF THE ION-ELECTRON SYSTEM (eV)
  ---------------------------------------------------
  free  energy   TOTEN  =      -511.00928545 eV
  energy  without entropy=     -510.99509352  energy(sigma->0) =     -511.00218949
  in kB      -4.29376     0.23719    -4.44261     0.00000     0.00000     1.36024
  external pressure =       -2.83 kB  Pullay stress =        0.00 kB
 VOLUME and BASIS-vectors are now :
 -----------------------------------------------------------------------------
  energy-cutoff  :      600.00
  volume of cell :      867.39
      direct lattice vectors                 reciprocal lattice vectors
    -0.000000000 -4.010157093  0.000000000     0.000000000 -0.249366790  0.000000000
   -14.201860414 -0.000000000 -0.001192941    -0.070413102  0.000000000 -0.002473705
     0.535058429  0.000000000-15.230241134     0.000005515 -0.000000000 -0.065658648
  length of vectors
     4.010157093 14.201860464 15.239636889     0.249366790  0.070456541  0.065658649

VASP's OUTCAR for polymorph S4, relaxed in r2SCAN+D3(BJ)
  FREE ENERGIE OF THE ION-ELECTRON SYSTEM (eV)
  ---------------------------------------------------
  free  energy   TOTEN  =      -530.74016926 eV
  energy  without entropy=     -530.69633178  energy(sigma->0) =     -530.71825052
 Edisp (eV)   -7.94829
  in kB      -1.83401    -1.97282    -1.91359     0.00000     0.00000    -0.00518
  external pressure =       -1.91 kB  Pullay stress =        0.00 kB
 VOLUME and BASIS-vectors are now :
 -----------------------------------------------------------------------------
  energy-cutoff  :      600.00
  volume of cell :      868.60
      direct lattice vectors                 reciprocal lattice vectors
    -0.000000000 -3.988522028 -0.000000000    -0.000000000 -0.250719438  0.000000000
   -14.347092026  0.000000000 -0.002051918    -0.069700288  0.000000000 -0.001732362
     0.377264399 -0.000000000-15.178951280     0.000009422  0.000000000 -0.065880470
  length of vectors
     3.988522028 14.347092172 15.183638905     0.250719438  0.069721813  0.065880471

VASP's OUTCAR for polymorph S4, relaxed in r2SCAN+D4
  FREE ENERGIE OF THE ION-ELECTRON SYSTEM (eV)
  ---------------------------------------------------
  free  energy   TOTEN  =      -526.96269570 eV
  energy  without entropy=     -526.92074083  energy(sigma->0) =     -526.94171827
  Edisp (eV):   -4.07273
  in kB      -2.11334    -2.13340    -2.24964     0.00000     0.00000    -0.02103
  external pressure =       -2.17 kB  Pullay stress =        0.00 kB
 VOLUME and BASIS-vectors are now :
 -----------------------------------------------------------------------------
  energy-cutoff  :      600.00
  volume of cell :      882.09
      direct lattice vectors                 reciprocal lattice vectors
    -0.000000000 -4.004125508 -0.000000000     0.000000000 -0.249742421  0.000000000
   -14.434400844 -0.000000000 -0.001277038    -0.069278785  0.000000000 -0.001761748
     0.388103948  0.000000000-15.261761200     0.000005797  0.000000000 -0.065523090
  length of vectors
     4.004125508 14.434400900 15.266695110     0.249742421  0.069301182  0.065523090

VASP's OUTCAR for polymorph S4, relaxed in r2SCAN+rVV10
  FREE ENERGIE OF THE ION-ELECTRON SYSTEM (eV)
  ---------------------------------------------------
  free  energy   TOTEN  =      -511.43669596 eV
  energy  without entropy=     -511.39563069  energy(sigma->0) =     -511.41616332
  in kB      -3.85063    -0.61089    -2.69485     0.00000     0.00000     0.48131
  external pressure =       -2.39 kB  Pullay stress =        0.00 kB
 VOLUME and BASIS-vectors are now :
 -----------------------------------------------------------------------------
  energy-cutoff  :      600.00
  volume of cell :      881.55
      direct lattice vectors                 reciprocal lattice vectors
     0.000000000 -3.989661410  0.000000000     0.000000000 -0.250647836  0.000000000
   -14.467706006  0.000000000  0.003164841    -0.069119848 -0.000000000 -0.001780158
     0.393339893 -0.000000000-15.272575848    -0.000014323 -0.000000000 -0.065477209
  length of vectors
     3.989661410 14.467706352 15.277640175     0.250647836  0.069142767  0.065477210

VASP's OUTCAR for polymorph F1-8, relaxed in r2SCAN+D3(BJ)
  FREE ENERGIE OF THE ION-ELECTRON SYSTEM (eV)
  ---------------------------------------------------
  free  energy   TOTEN  =      -530.52872384 eV
  energy  without entropy=     -530.49888446  energy(sigma->0) =     -530.51380415
 Edisp (eV)   -8.03735
  in kB      -4.76945    -0.38570    -2.44104     0.00000     0.00000     1.14236
  external pressure =       -2.53 kB  Pullay stress =        0.00 kB
 VOLUME and BASIS-vectors are now :
 -----------------------------------------------------------------------------
  energy-cutoff  :      600.00
  volume of cell :      859.19
      direct lattice vectors                 reciprocal lattice vectors
    -0.000000000 -3.990422606  0.000000000    -0.000000000 -0.250600024  0.000000000
   -14.245964734  0.000000000 -0.011628524    -0.070193584  0.000000000 -0.002122706
     0.457047878 -0.000000000-15.113648462     0.000054007 -0.000000000 -0.066163727
  length of vectors
     3.990422606 14.245969480 15.120557615     0.250600024  0.070225672  0.066163749

VASP's OUTCAR for polymorph F1-8, relaxed in r2SCAN+D4
  FREE ENERGIE OF THE ION-ELECTRON SYSTEM (eV)
  ---------------------------------------------------
  free  energy   TOTEN  =      -526.73271022 eV
  energy  without entropy=     -526.70820198  energy(sigma->0) =     -526.72045610
  Edisp (eV):   -4.11502
  in kB      -2.83358    -2.99453    -3.06436     0.00000     0.00000    -0.00800
  external pressure =       -2.96 kB  Pullay stress =        0.00 kB
 VOLUME and BASIS-vectors are now :
 -----------------------------------------------------------------------------
  energy-cutoff  :      600.00
  volume of cell :      873.17
      direct lattice vectors                 reciprocal lattice vectors
     0.000000000 -4.021862026 -0.000000000     0.000000000 -0.248641051  0.000000000
   -14.297924496 -0.000000000 -0.019703320    -0.069937457  0.000000000 -0.002005569
     0.435419096  0.000000000-15.183772716     0.000090755  0.000000000 -0.065857182
  length of vectors
     4.021862026 14.297938072 15.190014604     0.248641051  0.069966208  0.065857245

VASP's OUTCAR for polymorph F1-8, relaxed in r2SCAN+rVV10
  FREE ENERGIE OF THE ION-ELECTRON SYSTEM (eV)
  ---------------------------------------------------
  free  energy   TOTEN  =      -511.19377408 eV
  energy  without entropy=     -511.16323405  energy(sigma->0) =     -511.17850407
  in kB      -6.00718    -1.55194    -3.76218     0.00000     0.00000     1.20496
  external pressure =       -3.77 kB  Pullay stress =        0.00 kB
 VOLUME and BASIS-vectors are now :
 -----------------------------------------------------------------------------
  energy-cutoff  :      600.00
  volume of cell :      873.30
      direct lattice vectors                 reciprocal lattice vectors
     0.000000000 -4.007526526  0.000000000     0.000000000 -0.249530476  0.000000000
   -14.334321014 -0.000000000  0.020689108    -0.069765617 -0.000000000 -0.002066639
     0.450349887  0.000000000-15.202913886    -0.000094942 -0.000000000 -0.065779676
  length of vectors
     4.007526526 14.334335945 15.209582691     0.249530476  0.069796220  0.065779745

VASP's OUTCAR for polymorph S19, relaxed in r2SCAN+D3(BJ)
  FREE ENERGIE OF THE ION-ELECTRON SYSTEM (eV)
  ---------------------------------------------------
  free  energy   TOTEN  =      -530.48314865 eV
  energy  without entropy=     -530.44652587  energy(sigma->0) =     -530.46483726
 Edisp (eV)   -7.96909
  in kB       0.22986    -3.32383    -3.85973    -0.00753    -0.35989     0.01049
  external pressure =       -2.32 kB  Pullay stress =        0.00 kB
 VOLUME and BASIS-vectors are now :
 -----------------------------------------------------------------------------
  energy-cutoff  :      600.00
  volume of cell :      868.16
      direct lattice vectors                 reciprocal lattice vectors
     3.961344417 -0.000628777 -0.001406217     0.252439558  0.000007487  0.000019615
    -0.000430313 14.483024849  0.010140290     0.000010111  0.069048025 -0.002392222
    -0.001191350  0.524275545 15.132450311     0.000023452 -0.000046269  0.066084756
  length of vectors
     3.961344717 14.483028405 15.141529602     0.252439558  0.069089454  0.066084776

VASP's OUTCAR for polymorph S19, relaxed in r2SCAN+D4
  FREE ENERGIE OF THE ION-ELECTRON SYSTEM (eV)
  ---------------------------------------------------
  free  energy   TOTEN  =      -526.73064597 eV
  energy  without entropy=     -526.70065563  energy(sigma->0) =     -526.71565080
  Edisp (eV):   -4.11775
  in kB      -1.82930    -2.06317    -2.04653    -0.01640    -0.03235     0.00519
  external pressure =       -1.98 kB  Pullay stress =        0.00 kB
 VOLUME and BASIS-vectors are now :
 -----------------------------------------------------------------------------
  energy-cutoff  :      600.00
  volume of cell :      879.12
      direct lattice vectors                 reciprocal lattice vectors
     3.994253600  0.000108961 -0.000650935     0.250359660 -0.000035183 -0.000047102
     0.002040119 14.550736268 -0.025064696    -0.000002243  0.068721149 -0.002261560
     0.002915572  0.497758456 15.125188546     0.000010771  0.000113880  0.066111129
  length of vectors
     3.994253655 14.550757998 15.133377037     0.250359667  0.068758352  0.066111227

VASP's OUTCAR for polymorph S19, relaxed in r2SCAN+rVV10
  FREE ENERGIE OF THE ION-ELECTRON SYSTEM (eV)
  ---------------------------------------------------
  free  energy   TOTEN  =      -511.16645812 eV
  energy  without entropy=     -511.12980689  energy(sigma->0) =     -511.14813250
  in kB       0.36775    -3.24453    -3.66940     0.01387     0.28941     0.00939
  external pressure =       -2.18 kB  Pullay stress =        0.00 kB
 VOLUME and BASIS-vectors are now :
 -----------------------------------------------------------------------------
  energy-cutoff  :      600.00
  volume of cell :      879.53
      direct lattice vectors                 reciprocal lattice vectors
     3.976702289  0.000381752 -0.000527229     0.251464643 -0.000008300  0.000036393
     0.000480706 14.567064302  0.000620172    -0.000006280  0.068647912  0.002339064
    -0.002214435 -0.517334419 15.182956422     0.000008732 -0.000002804  0.065863231
  length of vectors
     3.976702342 14.567064323 15.191767689     0.251464646  0.068687751  0.065863232

VASP's OUTCAR for polymorph S17, relaxed in r2SCAN+D3(BJ)
  FREE ENERGIE OF THE ION-ELECTRON SYSTEM (eV)
  ---------------------------------------------------
  free  energy   TOTEN  =      -530.60326466 eV
  energy  without entropy=     -530.57477816  energy(sigma->0) =     -530.58902141
 Edisp (eV)   -7.82067
  in kB      -1.33346    -1.33592    -1.31245     0.00000     0.00000     0.00749
  external pressure =       -1.33 kB  Pullay stress =        0.00 kB
 VOLUME and BASIS-vectors are now :
 -----------------------------------------------------------------------------
  energy-cutoff  :      600.00
  volume of cell :      883.41
      direct lattice vectors                 reciprocal lattice vectors
    -0.000000000 -3.973752285  0.000000000     0.000000000 -0.251651318  0.000000000
   -14.506377648  0.000000000  0.030974712    -0.068949536  0.000000000 -0.006715463
     1.492920991 -0.000000000-15.328236285    -0.000139331  0.000000000 -0.065252648
  length of vectors
     3.973752285 14.506410717 15.400767536     0.251651318  0.069275796  0.065252797

VASP's OUTCAR for polymorph S17, relaxed in r2SCAN+D4
  FREE ENERGIE OF THE ION-ELECTRON SYSTEM (eV)
  ---------------------------------------------------
  free  energy   TOTEN  =      -526.86574169 eV
  energy  without entropy=     -526.82885673  energy(sigma->0) =     -526.84729921
  Edisp (eV):   -4.00109
  in kB      -2.55091     1.43794    -3.14060     0.00000     0.00000     0.07518
  external pressure =       -1.42 kB  Pullay stress =        0.00 kB
 VOLUME and BASIS-vectors are now :
 -----------------------------------------------------------------------------
  energy-cutoff  :      600.00
  volume of cell :      898.36
      direct lattice vectors                 reciprocal lattice vectors
     0.000000000 -3.969833898  0.000000000     0.000000000 -0.251899708  0.000000000
   -14.607436785  0.000000000  0.008282424    -0.068461996  0.000000000 -0.006553430
     1.483022108  0.000000000-15.492749541    -0.000036600  0.000000000 -0.064549825
  length of vectors
     3.969833898 14.607439133 15.563567807     0.251899708  0.068774940  0.064549836

VASP's OUTCAR for polymorph S17, relaxed in r2SCAN+rVV10
  FREE ENERGIE OF THE ION-ELECTRON SYSTEM (eV)
  ---------------------------------------------------
  free  energy   TOTEN  =      -511.31411438 eV
  energy  without entropy=     -511.27752789  energy(sigma->0) =     -511.29582114
  in kB      -0.89389     2.84888    -1.48504     0.00000     0.00000     0.01718
  external pressure =        0.16 kB  Pullay stress =        0.00 kB
 VOLUME and BASIS-vectors are now :
 -----------------------------------------------------------------------------
  energy-cutoff  :      600.00
  volume of cell :      894.14
      direct lattice vectors                 reciprocal lattice vectors
     0.000000000 -3.965455409  0.000000000     0.000000000 -0.252177845  0.000000000
   -14.600846716 -0.000000000 -0.005792520    -0.068486575 -0.000000000 -0.006562470
     1.479723701  0.000000000-15.442539595     0.000025689  0.000000000 -0.064753727
  length of vectors
     3.965455409 14.600847865 15.513272104     0.252177845  0.068800269  0.064753732

VASP's OUTCAR for polymorph S23, relaxed in r2SCAN+D3(BJ)
  FREE ENERGIE OF THE ION-ELECTRON SYSTEM (eV)
  ---------------------------------------------------
  free  energy   TOTEN  =      -530.55528766 eV
  energy  without entropy=     -530.53443482  energy(sigma->0) =     -530.54486124
 Edisp (eV)   -7.93062
  in kB      -3.66343    -3.55782    -3.92740     0.00000     0.00000     0.09287
  external pressure =       -3.72 kB  Pullay stress =        0.00 kB
 VOLUME and BASIS-vectors are now :
 -----------------------------------------------------------------------------
  energy-cutoff  :      600.00
  volume of cell :      872.73
      direct lattice vectors                 reciprocal lattice vectors
     0.000000000 -3.991910151  0.000000000     0.000000000 -0.250506640  0.000000000
   -14.394722300 -0.000000000  0.017746762    -0.069473204 -0.000000000 -0.002675533
     0.584934741  0.000000000-15.188482408    -0.000081175 -0.000000000 -0.065842489
  length of vectors
     3.991910151 14.394733240 15.199741659     0.250506640  0.069524705  0.065842539

VASP's OUTCAR for polymorph S23, relaxed in r2SCAN+D4
  FREE ENERGIE OF THE ION-ELECTRON SYSTEM (eV)
  ---------------------------------------------------
  free  energy   TOTEN  =      -526.79507490 eV
  energy  without entropy=     -526.77427412  energy(sigma->0) =     -526.78467451
  Edisp (eV):   -4.09851
  in kB      -1.93106    -1.46094    -2.02193     0.00000     0.00000     0.03572
  external pressure =       -1.80 kB  Pullay stress =        0.00 kB
 VOLUME and BASIS-vectors are now :
 -----------------------------------------------------------------------------
  energy-cutoff  :      600.00
  volume of cell :      883.21
      direct lattice vectors                 reciprocal lattice vectors
    -0.000000000 -4.003205264  0.000000000     0.000000000 -0.249799831  0.000000000
   -14.460184200 -0.000000000  0.020647189    -0.069158993  0.000000000 -0.002507916
     0.553312225  0.000000000-15.258294324    -0.000093584  0.000000000 -0.065541519
  length of vectors
     4.003205264 14.460198941 15.268323421     0.249799831  0.069204451  0.065541585

VASP's OUTCAR for polymorph S23, relaxed in r2SCAN+rVV10
  FREE ENERGIE OF THE ION-ELECTRON SYSTEM (eV)
  ---------------------------------------------------
  free  energy   TOTEN  =      -511.23128074 eV
  energy  without entropy=     -511.20283690  energy(sigma->0) =     -511.21705882
  in kB      -3.44520    -0.37100    -4.68623     0.00000     0.00000     0.05547
  external pressure =       -2.83 kB  Pullay stress =        0.00 kB
 VOLUME and BASIS-vectors are now :
 -----------------------------------------------------------------------------
  energy-cutoff  :      600.00
  volume of cell :      885.91
      direct lattice vectors                 reciprocal lattice vectors
     0.000000000 -3.990312558  0.000000000     0.000000000 -0.250606935  0.000000000
   -14.460129637 -0.000000000  0.002614752    -0.069156118 -0.000000000 -0.002459898
     0.546134276  0.000000000-15.353697152    -0.000011777 -0.000000000 -0.065131312
  length of vectors
     3.990312558 14.460129874 15.363407138     0.250606935  0.069199854  0.065131313

VASP's OUTCAR for polymorph S25, relaxed in r2SCAN+D3(BJ)
  FREE ENERGIE OF THE ION-ELECTRON SYSTEM (eV)
  ---------------------------------------------------
  free  energy   TOTEN  =      -530.51964963 eV
  energy  without entropy=     -530.47734823  energy(sigma->0) =     -530.49849893
 Edisp (eV)   -7.81132
  in kB      -4.19786     1.14454    -3.63423     0.00000     0.00000     0.85878
  external pressure =       -2.23 kB  Pullay stress =        0.00 kB
 VOLUME and BASIS-vectors are now :
 -----------------------------------------------------------------------------
  energy-cutoff  :      600.00
  volume of cell :      884.50
      direct lattice vectors                 reciprocal lattice vectors
    -0.000000000 -3.942913710  0.000000000     0.000000000 -0.253619550  0.000000000
   -14.419528531  0.000000000  0.005800745    -0.069351411  0.000000000 -0.002525652
     0.566571030 -0.000000000-15.557370070    -0.000025858  0.000000000 -0.064279158
  length of vectors
     3.942913710 14.419529698 15.567683393     0.253619550  0.069397386  0.064279163

VASP's OUTCAR for polymorph S25, relaxed in r2SCAN+D4
  FREE ENERGIE OF THE ION-ELECTRON SYSTEM (eV)
  ---------------------------------------------------
  free  energy   TOTEN  =      -526.85727807 eV
  energy  without entropy=     -526.82513695  energy(sigma->0) =     -526.84120751
  Edisp (eV):   -3.99830
  in kB      -2.62865    -2.80413    -2.58364     0.00000     0.00000     0.07679
  external pressure =       -2.67 kB  Pullay stress =        0.00 kB
 VOLUME and BASIS-vectors are now :
 -----------------------------------------------------------------------------
  energy-cutoff  :      600.00
  volume of cell :      897.43
      direct lattice vectors                 reciprocal lattice vectors
    -0.000000000 -3.981228635  0.000000000    -0.000000000 -0.251178742  0.000000000
   -14.439410973  0.000000000 -0.030236915    -0.069249933  0.000000000 -0.002372963
     0.534900617 -0.000000000-15.609951697     0.000134139 -0.000000000 -0.064057101
  length of vectors
     3.981228635 14.439442632 15.619113632     0.251178742  0.069290578  0.064057241

VASP's OUTCAR for polymorph S25, relaxed in r2SCAN+rVV10
  FREE ENERGIE OF THE ION-ELECTRON SYSTEM (eV)
  ---------------------------------------------------
  free  energy   TOTEN  =      -511.27384039 eV
  energy  without entropy=     -511.23375278  energy(sigma->0) =     -511.25379658
  in kB      -5.06550     1.92027    -4.06377     0.00000     0.00000     1.37315
  external pressure =       -2.40 kB  Pullay stress =        0.00 kB
 VOLUME and BASIS-vectors are now :
 -----------------------------------------------------------------------------
  energy-cutoff  :      600.00
  volume of cell :      897.84
      direct lattice vectors                 reciprocal lattice vectors
    -0.000000000 -3.954406568  0.000000000    -0.000000000 -0.252882445 -0.000000000
   -14.513540044  0.000000000  0.033012064    -0.068906471  0.000000000 -0.002327220
     0.528388597  0.000000000-15.645015633    -0.000145397  0.000000000 -0.063923031
  length of vectors
     3.954406568 14.513577588 15.653935884     0.252882445  0.068945759  0.063923197

VASP's OUTCAR for polymorph S34, relaxed in r2SCAN+D3(BJ)
  FREE ENERGIE OF THE ION-ELECTRON SYSTEM (eV)
  ---------------------------------------------------
  free  energy   TOTEN  =      -530.33441702 eV
  energy  without entropy=     -530.29279325  energy(sigma->0) =     -530.31360513
 Edisp (eV)   -7.98982
  in kB      -2.34466    -2.66534    -2.42701     0.00000     0.00000     0.04918
  external pressure =       -2.48 kB  Pullay stress =        0.00 kB
 VOLUME and BASIS-vectors are now :
 -----------------------------------------------------------------------------
  energy-cutoff  :      600.00
  volume of cell :      866.91
      direct lattice vectors                 reciprocal lattice vectors
     0.000000000 -3.993828069  0.000000000    -0.000000000 -0.250386342  0.000000000
   -14.260118677  0.000000000 -0.010433869    -0.070124925 -0.000000000 -0.000982544
     0.213272439 -0.000000000-15.221414049     0.000048069  0.000000000 -0.065696245
  length of vectors
     3.993828069 14.260122494 15.222908092     0.250386342  0.070131808  0.065696263

VASP's OUTCAR for polymorph S34, relaxed in r2SCAN+D4
  FREE ENERGIE OF THE ION-ELECTRON SYSTEM (eV)
  ---------------------------------------------------
  free  energy   TOTEN  =      -526.54151533 eV
  energy  without entropy=     -526.50086616  energy(sigma->0) =     -526.52119074
  Edisp (eV):   -4.09625
  in kB      -3.63080    -3.25588    -3.72138     0.00000     0.00000    -0.11662
  external pressure =       -3.54 kB  Pullay stress =        0.00 kB
 VOLUME and BASIS-vectors are now :
 -----------------------------------------------------------------------------
  energy-cutoff  :      600.00
  volume of cell :      881.95
      direct lattice vectors                 reciprocal lattice vectors
    -0.000000000 -4.009989495 -0.000000000    -0.000000000 -0.249377212  0.000000000
   -14.351628839  0.000000000 -0.018139124    -0.069677288  0.000000000 -0.000960242
     0.211193727 -0.000000000-15.324692065     0.000082474  0.000000000 -0.065253029
  length of vectors
     4.009989495 14.351640302 15.326147255     0.249377212  0.069683905  0.065253082

VASP's OUTCAR for polymorph S34, relaxed in r2SCAN+rVV10
  FREE ENERGIE OF THE ION-ELECTRON SYSTEM (eV)
  ---------------------------------------------------
  free  energy   TOTEN  =      -511.00542759 eV
  energy  without entropy=     -510.95907368  energy(sigma->0) =     -510.98225064
  in kB      -4.54334    -0.34912    -3.42681     0.00000     0.00000     1.01508
  external pressure =       -2.77 kB  Pullay stress =        0.00 kB
 VOLUME and BASIS-vectors are now :
 -----------------------------------------------------------------------------
  energy-cutoff  :      600.00
  volume of cell :      880.24
      direct lattice vectors                 reciprocal lattice vectors
    -0.000000000 -3.989711566  0.000000000     0.000000000 -0.250644685  0.000000000
   -14.394811467  0.000000000  0.005254097    -0.069469872  0.000000000 -0.001086563
     0.239724810 -0.000000000-15.326909599    -0.000023814  0.000000000 -0.065245097
  length of vectors
     3.989711566 14.394812426 15.328784225     0.250644685  0.069478369  0.065245102
